# Powder patterns and thermal motion: KAsPo3, polymorph S8

DFT here is VASP in r²SCAN+rVV10.

The nominal charges in KAsPo3 are K +1, As +5 and Po -2.

Conventional cell of polymorph S8 in DFT, without thermal expansion
| Space group | a (Å) | b | c | α (°) | β | γ |
| --- | --- | --- | --- | --- | --- | --- |
| P1 | 11.897 | 13.423 | 15.852 | 65.8 | 86.7 | 78.8 |

Its highest X-ray peaks from 2θ = 3.1° to 70°, simulated for a wavelength of 1.5406 Å and lines 0.12° wide, each given by the reflection that adds the most at its top
| h k l | d (Å) | 2θ (°) | Peak's height (highest = 100) |
| --- | --- | --- | --- |
| 1 2 1 | 6.277 | 14.10 | 31 |
| 2 2 2 | 4.567 | 19.42 | 95 |
| −2 2 4 | 3.093 | 28.84 | 34 |
| 2 −2 2 | 3.063 | 29.13 | 100 |
| 0 4 0 | 3.008 | 29.68 | 58 |
| −1 2 5 | 2.992 | 29.84 | 47 |

Limits and warnings
Texture, absorption, anomalous scattering and diffuse scattering are left out.
The peaks' angles have no error bar, since PET-MAD's relaxed structure is too far from DFT's for their lines to be compared.
No thermal factors or expansion could be calculated for S8, since too many of its interpolated phonons in PET-MAD are imaginary.
No neutron scattering length is tabulated for Po in pymatgen, so there is no neutron pattern.

Potential
The potential here is PET-MAD (pet-mad-s v1.6.0), an open one that learned r²SCAN and covers these elements. It has no spin–orbit coupling, and no bar covers that. Po is given a mass of 208.98, and the heat and damage of radioactive decay are left out.
